# A search for the whole electrode reaction for F1-4: Cs5NaSb2O8

Its self-consistent runs, the preliminary ones and those for corrections included. Energies and band edges depend on the cutoff and k-points, and different programs and functionals share no zero
| Program | Functional | Cutoff (eV) | Cell | Å³/atom | k-points | Energy (eV) | Pressure (GPa) | Largest force (eV/Å) |
| --- | --- | --- | --- | --- | --- | --- | --- | --- |
| VASP | r2scan+rvv10 (spin) | 500 | Cs12Sb4O16 | 25.550 | 5 | −564.87356 |  | 0.0951 |
| VASP | r2scan+rvv10 | 600 | Cs12Sb4O16 | 24.922 | 3 | −564.91133 | −0.054 | 0.0094 |
| VASP | r2scan+rvv10 | 600 | Cs12Sb4O16 | 24.922 | 12 | −564.92032 | −0.058 | 0.0087 |
| VASP | r2scan+rvv10 (spin) | 500 | Na6Sb2O8 | 12.112 | 14 | −146.60357 |  | 0.0642 |
| VASP | r2scan+rvv10 | 600 | Na6Sb2O8 | 11.930 | 8 | −146.61776 | −0.022 | 0.0168 |
| VASP | r2scan+rvv10 | 600 | Na6Sb2O8 | 11.930 | 40 | −146.62027 | −0.018 | 0.0121 |
| VASP | r2scan+rvv10 (spin) | 500 | Cs19Na1 | 111.173 | 4 | −502.02624 |  | 0.0285 |
| VASP | r2scan+rvv10 (spin) | 500 | Na15Li1 | 36.665 | 6 | −53.13489 |  | 0.0160 |
| VASP | r2scan+rvv10 | 600 | Na15Li1 | 36.062 | 6 | −53.17689 | 0.000 | 0.0061 |
| VASP | r2scan+rvv10 | 600 | Na15Li1 | 36.062 | 18 | −53.06638 | 0.036 | 0.0107 |
| VASP | r2scan+rvv10 (spin) | 500 | Li2O1 | 7.961 | 16 | −19.90133 |  | 0.0000 |
| VASP | r2scan+rvv10 | 600 | Li2O1 | 7.968 | 10 | −19.90801 | 0.002 | 0.0000 |
| VASP | r2scan+rvv10 | 600 | Li2O1 | 7.968 | 35 | −19.90823 | 0.003 | 0.0000 |
| VASP | r2scan+rvv10 (spin) | 500 | Li6Sb2 | 19.622 | 8 | −80.78822 |  | 0.0083 |
| VASP | r2scan+rvv10 | 600 | Li6Sb2 | 19.623 | 8 | −80.82006 | 0.002 | 0.0024 |
| VASP | r2scan+rvv10 | 600 | Li6Sb2 | 19.623 | 24 | −80.86802 | −0.198 | 0.0036 |
| VASP | r2scan+rvv10 (spin) | 500 | Cs5Na1 | 99.278 | 6 | −134.48351 |  | 0.0125 |
| VASP | r2scan+rvv10 | 600 | Cs5Na1 | 100.576 | 6 | −134.48692 | 0.006 | 0.0024 |
| VASP | r2scan+rvv10 | 600 | Cs5Na1 | 100.576 | 16 | −134.47672 | 0.027 | 0.0175 |
| VASP | r2scan+rvv10 (spin) | 500 | Li16O8 | 7.962 | 12 | −159.20865 |  | 0.0279 |
| VASP | r2scan+rvv10 | 600 | Li16O8 | 7.965 | 8 | −159.26018 | −0.021 | 0.0316 |
| VASP | r2scan+rvv10 | 600 | Li16O8 | 7.965 | 27 | −159.26097 | −0.023 | 0.0314 |
| VASP | r2scan+rvv10 (spin) | 500 | Cs13Na2 | 104.413 | 4 | −347.82180 |  | 0.0516 |
| VASP | r2scan+rvv10 (spin) | 600 | Cs13Na2 | 105.508 | 6 | −347.90590 | −0.002 | 0.0057 |
| VASP | r2scan+rvv10 | 600 | Cs13Na2 | 105.508 | 19 | −347.56106 | −0.012 | 0.0180 |
| VASP | r2scan+rvv10 (spin) | 500 | Na1Cs4 | 97.651 | 6 | −108.27308 |  | 0.0783 |
| VASP | r2scan+rvv10 | 600 | Na1Cs4 | 98.594 | 6 | −108.29019 | 0.000 | 0.0011 |
| VASP | r2scan+rvv10 | 600 | Na1Cs4 | 98.594 | 21 | −108.22651 | −0.019 | 0.0450 |
| VASP | r2scan+rvv10 (spin) | 500 | Cs1 | 122.477 | 7 | −26.31338 |  | 0.0000 |
| VASP | r2scan+rvv10 | 600 | Cs1 | 118.096 | 16 | −26.23543 | −0.000 | 0.0000 |
| VASP | r2scan+rvv10 | 600 | Cs1 | 118.096 | 47 | −26.24670 | −0.007 | 0.0000 |
| VASP | r2scan+rvv10 (spin) | 500 | Na4 | 37.219 | 10 | −13.22443 |  | 0.0000 |
| VASP | r2scan+rvv10 | 600 | Na4 | 37.002 | 14 | −13.13524 | −0.003 | 0.0000 |
| VASP | r2scan+rvv10 | 600 | Na4 | 37.002 | 72 | −13.11468 | 0.024 | 0.0000 |
| VASP | r2scan+rvv10 (spin) | 500 | Na2Cs6 | 90.679 | 4 | −163.98335 |  | 0.0067 |
| VASP | r2scan+rvv10 | 600 | Na2Cs6 | 87.177 | 6 | −163.98756 | 0.001 | 0.0008 |
| VASP | r2scan+rvv10 | 600 | Na2Cs6 | 87.177 | 12 | −163.95962 | 0.009 | 0.0019 |
| VASP | r2scan+rvv10 (spin) | 500 | Cs2Li4Sb2 | 31.679 | 10 | −124.99243 |  | 0.0550 |
| VASP | r2scan+rvv10 | 600 | Cs2Li4Sb2 | 31.498 | 9 | −124.99169 | −0.001 | 0.0062 |
| VASP | r2scan+rvv10 | 600 | Cs2Li4Sb2 | 31.498 | 24 | −125.02903 | −0.094 | 0.0058 |
